# Searches of neighbouring compositions: Ta5Sb4As5Se8N18

DFT here is VASP in r²SCAN+rVV10. “The potential” is a learned interatomic potential.

The lowest states of the two searches for Ta3Sb2As3Se5N10, in the potential:
group  atoms  Å³/atom  meV/atom
P1        46    21.13       0.0
P1        46    21.01       0.2
P1        46    20.82       0.7
P1        46    20.91       2.4
P1        46    20.67       4.4
P1        46    20.36       4.9
P1        46    20.91      34.8
P1        46    20.87      35.1
P1        46    20.49      36.5
P1        46    20.52      37.4
P1        46    21.21      38.8
P1        46    20.46      43.0

The lowest of them:
P1; a 6.302, b 10.089, c 15.985, α 73.1, β 88.3, γ 89.0
Ta 0.400 0.858 0.012
Ta 0.661 0.598 0.950
Ta 0.667 0.085 0.866
Ta 0.904 0.859 0.012
Ta 0.145 0.575 0.942
Ta 0.168 0.115 0.866
Sb 0.868 0.212 0.460
Sb 0.883 0.155 0.294
Sb 0.368 0.372 0.307
Sb 0.476 0.289 0.043
As 0.922 0.849 0.786
As 0.099 0.001 0.123
As 0.862 0.420 0.809
As 0.412 0.853 0.788
As 0.696 0.967 0.169
As 0.456 0.413 0.820
Se 0.989 0.442 0.347
Se 0.119 0.362 0.093
Se 0.671 0.442 0.115
Se 0.149 0.755 0.150
Se 0.603 0.161 0.695
Se 0.484 0.296 0.469
Se 0.290 0.119 0.309
Se 0.838 0.890 0.312
Se 0.652 0.741 0.151
Se 0.229 0.178 0.697
N 0.379 0.682 0.370
N 0.656 0.902 0.534
N 0.147 0.000 0.002
N 0.660 0.825 0.599
N 0.312 0.737 0.415
N 0.665 0.748 0.834
N 0.399 0.686 0.988
N 0.904 0.489 0.902
N 0.897 0.227 0.858
N 0.921 0.952 0.869
N 0.774 0.584 0.522
N 0.158 0.702 0.626
N 0.650 0.983 0.995
N 0.279 0.627 0.618
N 0.846 0.494 0.568
N 0.170 0.735 0.832
N 0.923 0.681 0.989
N 0.439 0.464 0.924
N 0.420 0.223 0.875
N 0.394 0.955 0.872
Ta has 6 Se/N at 1.89–2.72 Å; Sb has 2 or 3 Se/N at 2.20–2.62 Å; As has 2 or 3 Se/N at 1.85–2.41 Å; N–N contacts of 1.10 Å; As–As contacts of 2.56–2.62 Å; Se–Se contacts of 2.36 Å.

The lowest states of the two searches for Ta2Sb2As2Se3N8, in the potential:
group  atoms  Å³/atom  meV/atom
P1        34    21.14       0.0
P1        34    21.51       0.5
P1        34    20.95       2.0
P1        34    20.92       2.9
P1        34    21.06       4.8
P1        34    20.84       6.0
P1        17    21.97      24.7
P1        17    22.14      25.1
P1        17    22.20      25.1
P1        17    22.25      25.9
P1        17    21.93      26.6
P1        17    22.10      26.6

The lowest of them:
P1; a 5.864, b 9.997, c 12.764, α 80.6, β 83.4, γ 77.7
Ta 0.180 0.541 0.751
Ta 0.378 0.777 0.581
Ta 0.904 0.705 0.541
Ta 0.712 0.446 0.756
Sb 0.912 0.359 0.331
Sb 0.180 0.469 0.090
Sb 0.448 0.680 0.346
Sb 0.367 0.180 0.621
As 0.244 0.265 0.898
As 0.812 0.868 0.728
As 0.961 0.353 0.585
As 0.698 0.669 0.859
Se 0.072 0.664 0.925
Se 0.479 0.414 0.399
Se 0.167 0.035 0.529
Se 0.995 0.605 0.249
Se 0.835 0.349 0.127
Se 0.285 0.060 0.813
N 0.486 0.589 0.674
N 0.091 0.752 0.680
N 0.452 0.366 0.819
N 0.661 0.698 0.458
N 0.196 0.742 0.464
N 0.012 0.385 0.828
N 0.663 0.842 0.616
N 0.999 0.520 0.628
N 0.401 0.039 0.249
N 0.857 0.035 0.322
N 0.352 0.797 0.081
N 0.749 0.084 0.981
N 0.790 0.984 0.032
N 0.307 0.911 0.066
N 0.939 0.948 0.278
N 0.393 0.147 0.214
Ta has 4 to 6 Se/N at 1.89–2.67 Å; Sb has 2 or 3 Se/N at 2.05–2.71 Å; As has 1 to 3 Se/N at 1.82–2.43 Å; N–N contacts of 1.10 Å; As–As contacts of 2.54 Å.

The lowest states of the two searches for Ta2Sb2As3Se4N9, in the potential:
group  atoms  Å³/atom  meV/atom
P1        40    23.70       0.0
P1        40    22.13       3.9
P1        40    22.09       4.7
P1        40    21.98       8.1
P1        40    22.32       8.8
P1        40    24.09       9.2
P1        40    23.92      13.3
P1        40    24.37      14.4
P1        40    24.16      18.2
P1        40    24.34      19.2
P1        40    24.88      19.3
P1        40    24.21      19.5

The lowest of them:
P1; a 5.742, b 13.010, c 14.076, α 65.7, β 86.2, γ 81.7
Ta 0.789 0.352 0.273
Ta 0.128 0.687 0.652
Ta 0.637 0.591 0.700
Ta 0.308 0.301 0.358
Sb 0.734 0.100 0.507
Sb 0.024 0.529 0.024
Sb 0.354 0.606 0.215
Sb 0.130 0.412 0.657
As 0.389 0.976 0.524
As 0.202 0.320 0.155
As 0.803 0.346 0.089
As 0.284 0.445 0.898
As 0.560 0.829 0.462
As 0.872 0.511 0.400
Se 0.823 0.718 0.771
Se 0.750 0.665 0.234
Se 0.958 0.384 0.844
Se 0.968 0.854 0.484
Se 0.204 0.110 0.366
Se 0.573 0.416 0.661
Se 0.216 0.598 0.396
Se 0.361 0.224 0.551
N 0.385 0.122 0.963
N 0.713 0.037 0.240
N 0.742 0.067 0.156
N 0.383 0.136 0.881
N 0.007 0.399 0.354
N 0.347 0.573 0.778
N 0.663 0.219 0.357
N 0.253 0.879 0.174
N 0.841 0.071 0.754
N 0.259 0.947 0.201
N 0.924 0.137 0.764
N 0.487 0.438 0.272
N 0.990 0.578 0.630
N 0.727 0.882 0.000
N 0.321 0.886 0.833
N 0.887 0.920 0.998
N 0.299 0.801 0.892
N 0.474 0.712 0.587
Ta has 3 or 5 Se/N at 1.85–2.64 Å; Sb has 2 or 3 Se/N at 2.04–4.15 Å; As has 0 to 3 Se/N at 1.87–3.09 Å; N–N contacts of 1.10 Å; As–As contacts of 2.45–2.47 Å.

The lowest states of the two searches for Ta3Sb2As2Se4N9, in the potential:
group  atoms  Å³/atom  meV/atom
P1        40    19.47       0.0
P1        40    20.52      18.0
P1        20    20.62      18.2
P1        40    19.19      21.8
P1        40    19.61      23.0
P1        60    19.63      23.4
P1        60    19.73      36.0
P1        20    22.07      36.8
P1        60    19.67      39.2
P1        60    20.13      40.7
P1        40    19.30      43.4
P1        40    19.59      44.6

The lowest of them:
P1; a 7.003, b 8.209, c 14.010, α 76.0, β 89.6, γ 85.2
Ta 0.850 0.139 0.708
Ta 0.662 0.570 0.561
Ta 0.917 0.768 0.656
Ta 0.354 0.663 0.707
Ta 0.172 0.076 0.566
Ta 0.400 0.275 0.667
Sb 0.068 0.377 0.862
Sb 0.179 0.782 0.911
Sb 0.162 0.602 0.467
Sb 0.633 0.869 0.865
As 0.525 0.757 0.138
As 0.071 0.412 0.115
As 0.601 0.272 0.859
As 0.673 0.174 0.508
Se 0.415 0.866 0.276
Se 0.834 0.488 0.987
Se 0.675 0.763 0.387
Se 0.838 0.866 0.100
Se 0.983 0.622 0.206
Se 0.323 0.969 0.026
Se 0.088 0.326 0.416
Se 0.341 0.504 0.017
N 0.529 0.370 0.281
N 0.524 0.294 0.227
N 0.874 0.030 0.575
N 0.636 0.701 0.656
N 0.086 0.601 0.759
N 0.927 0.613 0.553
N 0.846 0.892 0.763
N 0.847 0.287 0.803
N 0.189 0.829 0.604
N 0.911 0.098 0.262
N 0.994 0.025 0.327
N 0.362 0.514 0.578
N 0.138 0.180 0.678
N 0.567 0.115 0.783
N 0.443 0.113 0.568
N 0.442 0.415 0.766
N 0.401 0.781 0.812
N 0.689 0.310 0.603
Ta has 5 or 6 Se/N at 1.91–2.59 Å; Sb has 3 Se/N at 2.03–2.72 Å; As has 3 Se/N at 1.85–2.44 Å; N–N contacts of 1.10 Å; Se–Se contacts of 2.34–2.37 Å.

The lowest states of the two searches for Ta3Sb3As3Se6N11, in the potential:
group  atoms  Å³/atom  meV/atom
P1        52    24.11       0.0
P1        52    24.22       2.8
P1        52    24.53       3.1
P1        52    24.21       3.3
P1        52    24.42       4.0
P1        52    23.09       4.5
P1        52    24.68      15.1
P1        52    24.78      15.4
P1        52    24.80      15.7
P1        52    25.25      16.0
P1        52    25.00      16.1
P1        52    24.81      16.2

The lowest of them:
P1; a 6.593, b 11.671, c 16.505, α 84.8, β 82.4, γ 89.1
Ta 0.392 0.321 0.460
Ta 0.950 0.728 0.109
Ta 0.607 0.682 0.274
Ta 0.909 0.320 0.461
Ta 0.166 0.562 0.345
Ta 0.424 0.721 0.111
Sb 0.282 0.921 0.473
Sb 0.628 0.680 0.756
Sb 0.863 0.726 0.600
Sb 0.693 0.990 0.473
Sb 0.124 0.734 0.824
Sb 0.196 0.624 0.674
As 0.235 0.790 0.292
As 0.803 0.866 0.795
As 0.760 0.523 0.375
As 0.894 0.745 0.368
As 0.358 0.822 0.694
As 0.386 0.710 0.416
Se 0.189 0.335 0.335
Se 0.493 0.036 0.351
Se 0.905 0.927 0.651
Se 0.131 0.479 0.500
Se 0.211 0.604 0.029
Se 0.941 0.554 0.219
Se 0.685 0.314 0.343
Se 0.623 0.186 0.546
Se 0.133 0.171 0.523
Se 0.622 0.460 0.523
Se 0.715 0.736 0.993
Se 0.434 0.529 0.211
N 0.630 0.458 0.926
N 0.607 0.026 0.098
N 0.806 0.352 0.094
N 0.826 0.326 0.708
N 0.518 0.091 0.918
N 0.178 0.813 0.126
N 0.751 0.274 0.133
N 0.475 0.041 0.144
N 0.611 0.133 0.864
N 0.675 0.359 0.732
N 0.705 0.374 0.922
N 0.216 0.359 0.890
N 0.008 0.072 0.261
N 0.249 0.307 0.116
N 0.275 0.161 0.734
N 0.016 0.102 0.979
N 0.668 0.772 0.170
N 0.328 0.268 0.062
N 0.998 0.065 0.196
N 0.048 0.012 0.965
N 0.151 0.104 0.764
N 0.151 0.377 0.832
Ta has 3 to 6 Se/N at 1.88–2.75 Å; Sb has 1 to 3 Se at 2.57–4.13 Å; As has 0 to 3 Se at 2.42–2.69 Å; N–N contacts of 1.10 Å; As–As contacts of 2.47–2.48 Å. Such a cell may have separated into a metal and a compound, so its energy needn't be one phase's.

The lowest states of the two searches for Ta2Sb3As2Se4N9, in the potential:
group  atoms  Å³/atom  meV/atom
P1        40    25.40       0.0
P1        40    25.11       2.0
P1        40    25.48       3.6
P1        40    25.26       3.9
P1        40    25.49       5.1
P1        40    25.41       5.3
P1        40    23.25      42.8
P1        40    23.02      47.4
P1        40    23.16      47.8
P1        40    23.79      52.1
P1        40    23.12      52.1
P1        40    23.22      52.5

The lowest of them:
P1; a 6.794, b 10.982, c 14.287, α 90.6, β 93.3, γ 107.2
Ta 0.586 0.176 0.708
Ta 0.857 0.326 0.557
Ta 0.085 0.188 0.706
Ta 0.424 0.323 0.557
Sb 0.260 0.971 0.917
Sb 0.552 0.077 0.329
Sb 0.068 0.259 0.247
Sb 0.926 0.083 0.932
Sb 0.136 0.017 0.255
Sb 0.584 0.298 0.086
As 0.201 0.161 0.105
As 0.494 0.210 0.906
As 0.714 0.117 0.165
As 0.195 0.295 0.880
Se 0.734 0.519 0.566
Se 0.617 0.309 0.395
Se 0.532 0.098 0.548
Se 0.240 0.984 0.737
Se 0.227 0.492 0.604
Se 0.179 0.435 0.446
Se 0.050 0.141 0.531
Se 0.770 0.002 0.759
N 0.415 0.629 0.813
N 0.183 0.617 0.034
N 0.875 0.281 0.696
N 0.903 0.568 0.260
N 0.179 0.799 0.448
N 0.507 0.707 0.860
N 0.860 0.647 0.293
N 0.145 0.789 0.523
N 0.114 0.521 0.060
N 0.934 0.611 0.814
N 0.698 0.689 0.070
N 0.393 0.277 0.692
N 0.408 0.650 0.257
N 0.685 0.813 0.462
N 0.838 0.519 0.839
N 0.408 0.750 0.251
N 0.647 0.812 0.536
N 0.824 0.774 0.054
Ta has 5 or 7 Se/N at 1.95–2.79 Å; Sb has 0 to 2 Se at 2.58–3.99 Å; N–N contacts of 1.10 Å; As–As contacts of 2.48 Å; Se–Se contacts of 2.31 Å. Such a cell may have separated into a metal and a compound, so its energy needn't be one phase's.
